# A search for the first reaction for F1-1: Er3Bi8Sb

Its self-consistent runs, the preliminary ones and those for corrections included. Energies and band edges depend on the cutoff and k-points, and different programs and functionals share no zero
| Program | Functional | Cutoff (eV) | Cell | Å³/atom | k-points | Energy (eV) | Pressure (GPa) | Largest force (eV/Å) |
| --- | --- | --- | --- | --- | --- | --- | --- | --- |
| VASP | r2scan+rvv10 (spin, 4f in the core) | 500 | Bi2Er3Sb1 | 29.958 | 7 | −249.05694 |  | 0.0378 |
| VASP | r2scan+rvv10 (4f in the core) | 600 | Bi2Er3Sb1 | 29.609 | 10 | −248.98572 | −0.036 | 0.0053 |
| VASP | r2scan+rvv10 (spin, 4f in the core) | 500 | Bi2Er3Sb1 | 29.609 | 19 | −248.99784 |  | 0.0073 |
| VASP | r2scan+rvv10 (4f in the core) | 500 | Bi2Er3Sb1 | 29.609 | 19 | −248.99785 |  | 0.0073 |
| VASP | r2scan+rvv10 (4f in the core) | 600 | Bi2Er3Sb1 | 29.609 | 31 | −248.99803 | −0.026 | 0.0020 |
| VASP | r2scan+rvv10 (spin, 4f in the core) | 500 | Er1Bi1 | 30.488 | 8 | −93.61970 |  | 0.0000 |
| VASP | r2scan+rvv10 (4f in the core) | 600 | Er1Bi1 | 30.141 | 20 | −93.66383 | −0.021 | 0.0000 |
| VASP | r2scan+rvv10 (spin, 4f in the core) | 500 | Er1Bi1 | 30.141 | 35 | −93.65984 |  | 0.0000 |
| VASP | r2scan+rvv10 (4f in the core) | 500 | Er1Bi1 | 30.141 | 35 | −93.65984 |  | 0.0000 |
| VASP | r2scan+rvv10 (4f in the core) | 600 | Er1Bi1 | 30.141 | 72 | −93.66587 | −0.040 | 0.0000 |
| VASP | r2scan+rvv10 (spin, 4f in the core) | 500 | Er5Sb4Bi1 | 29.444 | 5 | −340.25155 |  | 0.0893 |
| VASP | r2scan+rvv10 (4f in the core) | 600 | Er5Sb4Bi1 | 28.896 | 5 | −340.28909 | 0.014 | 0.0176 |
| VASP | r2scan+rvv10 (spin, 4f in the core) | 500 | Er5Sb4Bi1 | 28.896 | 14 | −340.37995 |  | 0.0302 |
| VASP | r2scan+rvv10 (4f in the core) | 500 | Er5Sb4Bi1 | 28.896 | 14 | −340.37995 |  | 0.0311 |
| VASP | r2scan+rvv10 (4f in the core) | 600 | Er5Sb4Bi1 | 28.896 | 24 | −340.35257 | −0.043 | 0.0106 |
| VASP | r2scan+rvv10 (spin, 4f in the core) | 500 | Bi1Er3Sb2 | 29.564 | 7 | −217.06347 |  | 0.0416 |
| VASP | r2scan+rvv10 (4f in the core) | 600 | Bi1Er3Sb2 | 29.068 | 10 | −216.99474 | 0.002 | 0.0042 |
| VASP | r2scan+rvv10 (spin, 4f in the core) | 500 | Bi1Er3Sb2 | 29.068 | 19 | −217.00798 |  | 0.0073 |
| VASP | r2scan+rvv10 (4f in the core) | 500 | Bi1Er3Sb2 | 29.068 | 19 | −217.00798 |  | 0.0074 |
| VASP | r2scan+rvv10 (4f in the core) | 600 | Bi1Er3Sb2 | 29.068 | 31 | −217.00690 | 0.011 | 0.0025 |
| VASP | r2scan+rvv10 (spin, 4f in the core) | 500 | Sb5Bi1Er6 | 29.317 | 9 | −402.10386 |  | 0.0382 |
| VASP | r2scan+rvv10 (4f in the core) | 600 | Sb5Bi1Er6 | 28.767 | 10 | −402.07844 | 0.006 | 0.0062 |
| VASP | r2scan+rvv10 (spin, 4f in the core) | 500 | Sb5Bi1Er6 | 28.767 | 30 | −402.00353 |  | 0.0051 |
| VASP | r2scan+rvv10 (4f in the core) | 500 | Sb5Bi1Er6 | 28.767 | 30 | −402.00353 |  | 0.0047 |
| VASP | r2scan+rvv10 (4f in the core) | 600 | Sb5Bi1Er6 | 28.767 | 46 | −402.02012 | 0.119 | 0.0071 |
| VASP | r2scan+rvv10 (spin) | 500 | In2P6 | 20.422 | 8 | −98.84855 |  | 0.1551 |
| VASP | r2scan+rvv10 | 600 | In2P6 | 20.115 | 12 | −98.85451 | 0.005 | 0.0146 |
| VASP | r2scan+rvv10 | 600 | In2P6 | 20.115 | 43 | −98.89200 | −0.147 | 0.0303 |
| VASP | r2scan+rvv10 (spin) | 500 | In1P1 | 25.702 | 10 | −31.77505 |  | 0.0000 |
| VASP | r2scan+rvv10 | 600 | In1P1 | 25.498 | 10 | −31.77584 | −0.017 | 0.0000 |
| VASP | r2scan+rvv10 | 600 | In1P1 | 25.498 | 20 | −31.80353 | −0.022 | 0.0000 |
| VASP | r2scan+rvv10 (spin) | 500 | In2P2 | 25.713 | 10 | −63.55590 |  | 0.0215 |
| VASP | r2scan+rvv10 | 600 | In2P2 | 25.526 | 8 | −63.48543 | −0.017 | 0.0019 |
| VASP | r2scan+rvv10 | 600 | In2P2 | 25.526 | 24 | −63.59063 | −0.103 | 0.0181 |
| VASP | r2scan+rvv10 (spin) | 500 | In1P1 | 20.687 | 10 | −31.31084 |  | 0.0000 |
| VASP | r2scan+rvv10 | 600 | In1P1 | 20.554 | 22 | −31.34427 | −0.024 | 0.0000 |
| VASP | r2scan+rvv10 | 600 | In1P1 | 20.554 | 104 | −31.33433 | −0.075 | 0.0000 |
| VASP | r2scan+rvv10 (spin) | 500 | In1Bi1 | 38.823 | 8 | −80.02161 |  | 0.0000 |
| VASP | r2scan+rvv10 | 600 | In1Bi1 | 38.052 | 16 | −80.15813 | −0.076 | 0.0000 |
| VASP | r2scan+rvv10 | 600 | In1Bi1 | 38.052 | 56 | −80.18508 | −0.143 | 0.0000 |
| VASP | r2scan+rvv10 (spin, 4f in the core) | 500 | Er1P1 | 22.088 | 10 | −46.26903 |  | 0.0000 |
| VASP | r2scan+rvv10 (4f in the core) | 600 | Er1P1 | 21.788 | 22 | −46.29384 | 0.125 | 0.0000 |
| VASP | r2scan+rvv10 (spin, 4f in the core) | 500 | Er1P1 | 21.788 | 45 | −46.29017 |  | 0.0000 |
| VASP | r2scan+rvv10 (4f in the core) | 500 | Er1P1 | 21.788 | 45 | −46.29017 |  | 0.0000 |
| VASP | r2scan+rvv10 (4f in the core) | 600 | Er1P1 | 21.788 | 104 | −46.28935 | 0.110 | 0.0000 |
